# More states and competing phases in DFT: K2Tl2Ag2Sn9Au3Cl27

DFT here is VASP in r²SCAN+rVV10.

KTlAg2Sn6Au2Cl18, as DFT relaxed it:
P1; a 10.859, b 10.884, c 16.612, α 90.4, β 97.3, γ 119.8
K 0.740 0.369 0.739
K 0.273 0.641 0.249
Tl 0.928 0.956 0.246
Tl 0.078 0.024 0.739
Ag 0.031 0.220 0.992
Ag 0.998 0.276 0.432
Ag 0.980 0.787 0.990
Ag 0.330 0.263 0.563
Sn 0.625 0.676 0.626
Sn 0.136 0.477 0.640
Sn 0.412 0.937 0.617
Sn 0.683 0.960 0.847
Sn 0.218 0.741 0.860
Sn 0.439 0.476 0.866
Sn 0.416 0.361 0.354
Sn 0.884 0.554 0.360
Sn 0.591 0.065 0.369
Sn 0.330 0.046 0.134
Sn 0.797 0.260 0.126
Sn 0.581 0.530 0.125
Au 0.641 0.325 0.371
Au 0.565 0.282 0.117
Au 0.388 0.684 0.619
Au 0.451 0.722 0.867
Cl 0.636 0.654 0.259
Cl 0.913 0.256 0.261
Cl 0.263 0.000 0.268
Cl 0.552 0.948 0.234
Cl 0.947 0.600 0.223
Cl 0.284 0.353 0.222
Cl 0.385 0.341 0.736
Cl 0.104 0.735 0.723
Cl 0.756 0.010 0.713
Cl 0.465 0.053 0.755
Cl 0.069 0.395 0.770
Cl 0.733 0.661 0.761
Cl 0.253 0.274 0.924
Cl 0.235 0.961 0.907
Cl 0.910 0.965 0.899
Cl 0.222 0.993 0.576
Cl 0.075 0.234 0.587
Cl 0.845 0.815 0.578
Cl 0.778 0.734 0.075
Cl 0.774 0.040 0.075
Cl 0.103 0.043 0.086
Cl 0.782 0.017 0.422
Cl 0.984 0.797 0.402
Cl 0.190 0.191 0.406
Cl 0.620 0.425 0.927
Cl 0.986 0.591 0.905
Cl 0.784 0.207 0.895
Cl 0.596 0.145 0.567
Cl 0.909 0.445 0.578
Cl 0.592 0.448 0.569
Cl 0.411 0.596 0.064
Cl 0.028 0.413 0.080
Cl 0.229 0.798 0.089
Cl 0.400 0.863 0.419
Cl 0.101 0.540 0.414
Cl 0.422 0.564 0.417
K has 10 Cl at 3.23–3.86 Å; Tl has 9 or 10 Cl at 3.28–3.93 Å (uncounted ones from 4.00); Ag has 5 or 6 Cl at 2.53–3.02 Å; Sn has 3 Cl at 2.37–2.50 Å; Au has 4 to 13 Cl at 3.52–4.48 Å (uncounted ones from 4.26); Sn–Au contacts of 2.60–2.61 Å.

The relaxation of KTlAg2Sn6Au2Cl18 on the coarser k-mesh, printed by the script:
step   energy/eV  volume/Å³  force/(eV/Å)  pressure/GPa  cycles
   1  -958.13637   1681.637        0.2962         0.924      13
   2  -958.12746   1711.614        0.2863         0.645      17
   3   -958.2724   1689.472        0.0671         0.072      25
   4  -958.27576   1685.709        0.0752         0.038      26
   5  -958.28143   1686.372        0.1458         0.097      18
   6  -958.27451   1690.287        0.1314         0.097      22
   7  -958.28468    1688.59        0.3034         0.099      19
   8  -958.28443    1688.59        0.0321         0.089      13
   9  -958.26048   1717.815        0.0355        -0.152      16
  10  -958.28508    1684.91        0.0357         0.081      22

VASP's OSZICAR for KTlAg2Sn6Au2Cl18, on the final 3×3×2 k-mesh:
       N       E                     dE             d eps       ncg     rms          rms(c)
DAV:   1    -0.958281101263E+03   -0.95828E+03   -0.15276E+01 13548   0.251E+01    0.980E+00
DAV:   2    -0.958286610771E+03   -0.55095E-02   -0.19833E+00 15360   0.112E+01    0.598E+00
DAV:   3    -0.958269088729E+03    0.17522E-01   -0.32306E-01 12528   0.576E+00    0.237E+00
DAV:   4    -0.958307784848E+03   -0.38696E-01   -0.42990E-01 15276   0.218E+00    0.981E-01
DAV:   5    -0.958296173389E+03    0.11611E-01   -0.60940E-02 14124   0.238E+00    0.496E-01
DAV:   6    -0.958296858323E+03   -0.68493E-03   -0.23491E-02 15240   0.642E-01    0.209E-01
DAV:   7    -0.958296663506E+03    0.19482E-03   -0.34965E-03 15000   0.367E-01    0.916E-02
DAV:   8    -0.958296247278E+03    0.41623E-03   -0.89154E-04 13404   0.263E-01    0.375E-02
DAV:   9    -0.958296203267E+03    0.44011E-04   -0.23253E-04 10140   0.120E-01    0.255E-02
DAV:  10    -0.958296189794E+03    0.13473E-04   -0.59321E-05  7188   0.737E-02
   1 F= -.95829619E+03 E0= -.95829619E+03  d E =-.350064E-56

KTl2AgSn6Au2Cl18, as DFT relaxed it:
P1; a 10.901, b 10.910, c 16.832, α 95.5, β 94.7, γ 119.7
K 0.370 0.337 0.233
K 0.080 0.052 0.748
Tl 0.772 0.658 0.477
Tl 0.395 0.025 0.979
Tl 0.095 0.307 0.486
Tl 0.067 0.390 0.983
Ag 0.787 0.178 0.171
Ag 0.476 0.610 0.672
Sn 0.465 0.433 0.876
Sn 0.940 0.664 0.869
Sn 0.696 0.909 0.876
Sn 0.642 0.190 0.386
Sn 0.159 0.935 0.367
Sn 0.405 0.705 0.373
Sn 0.002 0.960 0.100
Sn 0.523 0.733 0.105
Sn 0.762 0.487 0.095
Sn 0.215 0.766 0.603
Sn 0.704 0.020 0.606
Sn 0.464 0.247 0.606
Au 0.703 0.671 0.867
Au 0.403 0.944 0.367
Au 0.760 0.727 0.108
Au 0.458 0.005 0.615
Cl 0.990 0.721 0.642
Cl 0.738 0.840 0.671
Cl 0.930 0.739 0.304
Cl 0.235 0.007 0.158
Cl 0.528 0.940 0.179
Cl 0.584 0.266 0.138
Cl 0.670 0.401 0.334
Cl 0.112 0.115 0.326
Cl 0.211 0.463 0.330
Cl 0.228 0.388 0.830
Cl 0.955 0.467 0.809
Cl 0.873 0.127 0.837
Cl 0.097 0.961 0.501
Cl 0.584 0.668 0.314
Cl 0.771 0.317 0.519
Cl 0.161 0.844 0.829
Cl 0.500 0.918 0.806
Cl 0.417 0.199 0.815
Cl 0.944 0.210 0.652
Cl 0.640 0.492 0.672
Cl 0.227 0.579 0.667
Cl 0.307 0.568 0.151
Cl 0.953 0.460 0.158
Cl 0.044 0.200 0.145
Cl 0.405 0.371 0.008
Cl 0.060 0.694 0.005
Cl 0.717 0.036 0.011
Cl 0.849 0.208 0.330
Cl 0.276 0.288 0.644
Cl 0.454 0.650 0.507
Cl 0.066 0.024 0.969
Cl 0.395 0.712 0.975
Cl 0.732 0.360 0.962
Cl 0.104 0.628 0.470
Cl 0.761 0.968 0.475
Cl 0.436 0.307 0.473
K has 8 or 9 Cl at 3.15–3.77 Å; Tl has 10 to 12 Cl at 3.13–3.82 Å (uncounted ones from 3.84); Ag has 5 or 6 Cl at 2.56–3.04 Å; Sn has 3 Cl at 2.37–2.51 Å; Au has 5 or 6 Cl at 3.48–4.24 Å (uncounted ones from 4.26); Sn–Au contacts of 2.61 Å.

The relaxation of KTl2AgSn6Au2Cl18 on the coarser k-mesh, printed by the script:
step    energy/eV  volume/Å³  force/(eV/Å)  pressure/GPa  cycles
   1  -1028.49545   1705.249        0.2865         0.931      14
   2  -1028.48758    1730.09         0.286         0.723      13
   3  -1028.63032   1709.456        0.0766         0.091      16
   4  -1028.61232    1707.47        0.1394        -0.032      24
   5  -1028.63161   1711.281        0.0726         0.028      17
   6  -1028.63584   1706.792        0.0701         0.054      35
   7  -1028.63993   1704.884        0.1279           0.1      18
   8  -1028.63988   1704.884        0.0228         0.092      13
   9  -1028.62832   1729.479        0.0332        -0.121      13
  10  -1028.63872   1710.145        0.0438         0.054      15
  11  -1028.64159   1710.795        0.0148         0.035      16

VASP's OSZICAR for KTl2AgSn6Au2Cl18, on the final 3×3×2 k-mesh:
       N       E                     dE             d eps       ncg     rms          rms(c)
DAV:   1    -0.102858847296E+04   -0.10286E+04   -0.13730E+01 12468   0.205E+01    0.835E+00
DAV:   2    -0.102863011213E+04   -0.41639E-01   -0.21410E+00 14736   0.109E+01    0.492E+00
DAV:   3    -0.102862489597E+04    0.52162E-02   -0.35626E-01 12156   0.631E+00    0.251E+00
DAV:   4    -0.102868145630E+04   -0.56560E-01   -0.55513E-01 14676   0.213E+00    0.113E+00
DAV:   5    -0.102865502760E+04    0.26429E-01   -0.70555E-02 11496   0.304E+00    0.591E-01
DAV:   6    -0.102865926613E+04   -0.42385E-02   -0.69330E-02 14880   0.741E-01    0.215E-01
DAV:   7    -0.102865937466E+04   -0.10852E-03   -0.51409E-03 13884   0.555E-01    0.137E-01
DAV:   8    -0.102865883807E+04    0.53659E-03   -0.13360E-03 12516   0.306E-01    0.420E-02
DAV:   9    -0.102865889097E+04   -0.52903E-04   -0.41527E-04 10032   0.165E-01    0.251E-02
DAV:  10    -0.102865885189E+04    0.39078E-04   -0.15593E-04  8064   0.607E-02    0.169E-02
DAV:  11    -0.102865883997E+04    0.11926E-04   -0.16904E-05  5784   0.581E-02
   1 F= -.10286588E+04 E0= -.10286588E+04  d E =-.178092E-44

Ag2SnCl6, as DFT relaxed it:
R-3; a 6.643, b 6.643, c 16.903, α 90.0, β 90.0, γ 120.0
Ag 6c 0.000 0.000 0.302
Sn 3a 0.000 0.000 0.000
Cl 18f 0.034 0.716 0.084
Ag has 6 Cl at 2.64–2.91 Å; Sn has 6 Cl at 2.46 Å.

The relaxation of Ag2SnCl6 on the coarser k-mesh, printed by the script:
step   energy/eV  volume/Å³  force/(eV/Å)  pressure/GPa  cycles
   1   -105.0687    213.093        0.2915         1.032      10
   2  -105.06841    217.382        0.2884         0.597      13
   3  -105.09275    215.309        0.0093         0.086      12

VASP's OSZICAR for Ag2SnCl6, on the final 5×4×4 k-mesh:
       N       E                     dE             d eps       ncg     rms          rms(c)
DAV:   1    -0.105172326260E+03   -0.10517E+03   -0.33201E+00  8186   0.208E+01    0.287E+00
DAV:   2    -0.105085741765E+03    0.86584E-01   -0.45997E-01  8807   0.137E+01    0.171E+00
DAV:   3    -0.105094031152E+03   -0.82894E-02   -0.16469E-01  9494   0.399E+00    0.868E-01
DAV:   4    -0.105093552738E+03    0.47841E-03   -0.32319E-02  9310   0.298E+00    0.453E-01
DAV:   5    -0.105093108616E+03    0.44412E-03   -0.39887E-03  9213   0.135E+00    0.479E-02
DAV:   6    -0.105093126872E+03   -0.18256E-04   -0.42692E-04  9037   0.194E-01    0.604E-02
DAV:   7    -0.105093117370E+03    0.95019E-05   -0.23719E-05  6909   0.360E-02    0.405E-02
DAV:   8    -0.105093108193E+03    0.91771E-05   -0.23272E-05  6245   0.102E-01    0.831E-03
DAV:   9    -0.105093110080E+03   -0.18875E-05   -0.97133E-06  4624   0.254E-02
   1 F= -.10509311E+03 E0= -.10509311E+03  d E =-.463384E-33
